# Phonons of YBO3 in DFT: Y3Ga5B8O24

Calculated with VASP (r²SCAN+rVV10) and phonopy.

## The displacements

| Run | Atom | Displacement (Å) | Energy above the undisplaced cell (meV) | Restoring force over displacement (eV/Å²) | Electronic steps |
| --- | --- | --- | --- | --- | --- |
| 1 | B 1 | 0.0077 0.0000 −0.0184 | 6.60 | 33.077 | 11 |
| 2 | B 1 | −0.0200 −0.0000 −0.0000 | 4.97 | 25.378 | 10 |
| 3 | B 1 | 0.0100 0.0173 0.0000 | 5.07 | 25.536 | 10 |
| 4 | B 13 | 0.0100 0.0173 0.0000 | 5.64 | 27.394 | 10 |
| 5 | B 13 | 0.0077 0.0000 −0.0184 | 7.01 | 35.250 | 10 |
| 6 | O 19 | 0.0077 0.0000 −0.0184 | 5.73 | 30.044 | 10 |
| 7 | O 19 | −0.0200 −0.0000 −0.0000 | 3.47 | 16.542 | 10 |
| 8 | O 19 | 0.0100 0.0173 0.0000 | 1.87 | 9.815 | 10 |
| 9 | O 31 | 0.0077 0.0000 −0.0184 | 3.06 | 15.273 | 10 |
| 10 | O 31 | −0.0200 −0.0000 −0.0000 | 3.35 | 17.450 | 10 |
| 11 | O 31 | 0.0100 0.0173 0.0000 | 1.94 | 9.588 | 10 |
| 12 | O 43 | 0.0077 0.0000 −0.0184 | 4.38 | 21.591 | 10 |
| 13 | O 43 | −0.0200 −0.0000 −0.0000 | 2.04 | 9.741 | 10 |
| 14 | O 43 | 0.0100 0.0173 0.0000 | 3.53 | 17.570 | 10 |
| 15 | O 55 | 0.0077 0.0000 −0.0184 | 3.38 | 17.124 | 10 |
| 16 | O 55 | −0.0200 −0.0000 −0.0000 | 4.38 | 21.542 | 10 |
| 17 | O 55 | 0.0100 0.0173 0.0000 | 6.77 | 34.686 | 10 |
| 18 | O 67 | 0.0100 0.0173 0.0000 | 3.90 | 20.205 | 10 |
| 19 | O 67 | 0.0077 0.0000 −0.0184 | 3.71 | 18.686 | 10 |
| 20 | Y 73 | 0.0077 0.0000 −0.0184 | 2.91 | 14.686 | 10 |
| 21 | Y 73 | −0.0200 −0.0000 −0.0000 | 3.10 | 15.653 | 10 |
| 22 | Y 73 | 0.0100 0.0173 0.0000 | 1.96 | 9.958 | 10 |
| 23 | Y 79 | 0.0077 0.0000 −0.0184 | 3.22 | 16.183 | 10 |
| 24 | Y 79 | −0.0200 −0.0000 −0.0000 | 2.73 | 13.420 | 10 |
| 25 | Y 79 | 0.0100 0.0173 0.0000 | 2.61 | 13.616 | 10 |
| 26 | B 1 | −0.0077 0.0000 0.0184 | 6.93 | 34.920 | 10 |
| 27 | B 1 | 0.0200 0.0000 0.0000 | 5.41 | 26.874 | 10 |
| 28 | B 1 | −0.0100 −0.0173 −0.0000 | 5.08 | 25.551 | 10 |
| 29 | B 13 | −0.0100 −0.0173 −0.0000 | 4.94 | 25.892 | 10 |
| 30 | O 19 | −0.0077 0.0000 0.0184 | 5.70 | 27.520 | 10 |
| 31 | O 19 | 0.0200 0.0000 0.0000 | 3.10 | 16.616 | 10 |
| 32 | O 19 | −0.0100 −0.0173 −0.0000 | 1.99 | 9.818 | 10 |
| 33 | O 31 | −0.0077 0.0000 0.0184 | 3.08 | 15.748 | 10 |
| 34 | O 31 | 0.0200 0.0000 0.0000 | 3.59 | 17.557 | 10 |
| 35 | O 31 | −0.0100 −0.0173 −0.0000 | 1.82 | 9.590 | 10 |
| 36 | O 43 | −0.0077 0.0000 0.0184 | 4.45 | 22.898 | 10 |
| 37 | O 43 | 0.0200 0.0000 0.0000 | 1.79 | 9.740 | 10 |
| 38 | O 43 | −0.0100 −0.0173 −0.0000 | 3.43 | 17.506 | 10 |
| 39 | O 55 | −0.0077 0.0000 0.0184 | 3.32 | 16.673 | 10 |
| 40 | O 55 | 0.0200 0.0000 0.0000 | 3.91 | 20.245 | 10 |
| 41 | O 55 | −0.0100 −0.0173 −0.0000 | 7.02 | 34.660 | 10 |
| 42 | O 67 | −0.0100 −0.0173 −0.0000 | 4.38 | 21.503 | 10 |
| 43 | Y 79 | −0.0077 0.0000 0.0184 | 3.16 | 16.016 | 10 |
| 44 | Y 79 | 0.0200 0.0000 0.0000 | 2.53 | 13.217 | 10 |
| 45 | Y 79 | −0.0100 −0.0173 −0.0000 | 2.73 | 13.413 | 10 |
| 46 | B 13 | −0.0077 0.0000 0.0184 | 7.01 | 35.252 | 10 |
| 47 | O 67 | −0.0077 0.0000 0.0184 | 3.71 | 18.684 | 10 |
| 48 | Y 73 | −0.0077 0.0000 0.0184 | 2.91 | 14.687 | 10 |
| 49 | Y 73 | 0.0200 0.0000 0.0000 | 3.10 | 15.652 | 10 |
| 50 | Y 73 | −0.0100 −0.0173 −0.0000 | 1.96 | 9.958 | 10 |

## The run that the report quotes

```
DAV:   4    -0.111190148888E+04    0.23158E-02   -0.46577E-02  1088   0.689E-01    0.119E+00
DAV:   5    -0.111190275105E+04   -0.12622E-02   -0.17817E-02  1104   0.480E-01    0.313E-01
DAV:   6    -0.111190251677E+04    0.23428E-03   -0.13511E-03  1232   0.150E-01    0.167E-01
DAV:   7    -0.111190244681E+04    0.69962E-04   -0.82069E-04  1136   0.945E-02    0.406E-02
DAV:   8    -0.111190245382E+04   -0.70088E-05   -0.85525E-05  1096   0.357E-02    0.369E-02
DAV:   9    -0.111190243987E+04    0.13944E-04   -0.11020E-04  1056   0.347E-02    0.160E-02
DAV:  10    -0.111190244225E+04   -0.23752E-05   -0.88930E-06   608   0.101E-02
   1 F= -.11119024E+04 E0= -.11119024E+04  d E =-.162765E-45
```

```
  FREE ENERGIE OF THE ION-ELECTRON SYSTEM (eV)
  ---------------------------------------------------
  free  energy   TOTEN  =     -1111.90244225 eV

  energy  without entropy=    -1111.90244225  energy(sigma->0) =    -1111.90244225
 POSITION                                       TOTAL-FORCE (eV/Angst)
 -----------------------------------------------------------------------------------
     -0.44195      0.24613     -2.17278        -0.010094      0.005308     -0.012833
     -0.44195      6.78055     -2.17278        -0.006561      0.002852     -0.012964
     -6.09078      3.51334     -2.17362        -0.002066      0.041049     -0.003631
     -9.00552      0.24613     -2.23181         0.002318      0.002390     -0.003528
      2.29212      6.78055     -2.23012         0.005897      0.004852     -0.003585
     -3.35670      3.51334     -2.23097         0.010509     -0.033851      0.005620
     -1.50653      9.55552     -6.63386         0.012349     -0.006182      0.014938
      4.14229      6.28830     -6.63302         0.003991     -0.005551      0.008818
     -1.50653      3.02109     -6.63386         0.001513     -0.002541      0.017962
      7.05704      9.55552     -6.57483        -0.000031     -0.001546      0.005618
      1.40822      6.28830     -6.57567        -0.008472     -0.002185     -0.000529
     -4.24061      3.02109     -6.57652        -0.010872     -0.005130      0.008510
     -4.73149      1.14944     -2.18386         0.193709      0.002374     -0.683354
     -4.72374      7.68387     -2.20230        -0.000984     -0.014333     -0.001601
      0.92508      4.41665     -2.20145        -0.001550     -0.014315     -0.001857
      2.77525      8.65220     -6.60434        -0.003876      0.014267      0.019822
     -2.87357      5.38499     -6.60519        -0.001182      0.014340      0.002637
      2.77525      2.11778     -6.60434         0.003376      0.014318      0.003862
     -1.04029      0.59967     -0.90365         0.005300     -0.002311      0.001435
     -1.04029      7.13410     -0.90365         0.011671      0.003641     -0.000216
     -6.68911      3.86689     -0.90450         0.010464     -0.008425     -0.004709
     -8.40719      0.59967     -3.50094        -0.012066     -0.001235      0.009677
      2.89046      7.13410     -3.49924        -0.005776     -0.007200      0.008100
     -2.75837      3.86689     -3.50009        -0.006928      0.005012      0.003330
     -0.90820      9.20197     -7.90299        -0.007919      0.001500     -0.000604
      4.74062      5.93475     -7.90214        -0.006987      0.008462      0.000516
     -0.90820      2.66754     -7.90299        -0.008292     -0.009833     -0.009288
      6.45870      9.20197     -5.30570         0.009400      0.001993     -0.008869
      0.80988      5.93475     -5.30655         0.010407     -0.004892     -0.007812
     -4.83894      2.66754     -5.30740         0.009182      0.013280     -0.017535
     -1.07942      0.60689     -3.41500         0.004034     -0.002619      0.001856
     -1.07942      7.14132     -3.41500        -0.008865     -0.003550      0.003148
     -6.72824      3.87410     -3.41585        -0.002217     -0.014230      0.013280
     -8.36806      0.60689     -0.98959         0.016804      0.002980      0.004535
      2.92959      7.14132     -0.98790         0.003808      0.003908      0.005715
     -2.71924      3.87410     -0.98874         0.010422      0.014564      0.016053
     -0.86907      9.19475     -5.39164        -0.007399     -0.001789     -0.012207
      4.77975      5.92754     -5.39079         0.005861     -0.000027     -0.000530
     -0.86907      2.66033     -5.39164         0.010893      0.002685     -0.006333
      6.41957      9.19475     -7.81705        -0.020024      0.001418     -0.014778
      0.77075      5.92754     -7.81790        -0.006864     -0.000209     -0.003142
     -4.87807      2.66033     -7.81874        -0.001758     -0.003078     -0.008922
     -4.74455      0.43199     -3.44876        -0.033597      0.057351      0.202069
     -4.74455      6.96642     -3.44876         0.005893     -0.006610      0.006376
      0.90427      3.69920     -3.44791         0.007321     -0.006838      0.006536
     -4.70292      0.43199     -0.95583        -0.044382     -0.089435      0.220361
     -4.70292      6.96642     -0.95583        -0.006137     -0.007599     -0.003767
      0.94590      3.69920     -0.95499        -0.004727     -0.007406     -0.003601
      2.79607      9.36965     -5.35788         0.002803     -0.001833     -0.021079
     -2.85276      6.10244     -5.35873        -0.006711      0.006645     -0.007210
      2.79607      2.83523     -5.35788        -0.010057      0.009186     -0.007822
      2.75444      9.36965     -7.85081         0.014824      0.016081     -0.010962
     -2.89438      6.10244     -7.85165         0.005326      0.007578      0.002959
      2.75444      2.83523     -7.85081         0.001980      0.005032      0.002338
     -3.49488      2.01710     -2.21890        -0.041397      0.002712      0.078560
     -3.49488      8.55152     -2.21890         0.008271      0.004456      0.005301
      2.15394      5.28431     -2.21806         0.008499      0.002825      0.005082
     -5.95259      2.01710     -2.18569        -0.058296      0.004859      0.072861
      5.34505      8.55152     -2.18399        -0.006689      0.001955     -0.000579
     -0.30377      5.28431     -2.18484        -0.006403      0.003513     -0.000799
      1.54640      7.78455     -6.58774        -0.003982     -0.002671     -0.012415
     -4.10243      4.51733     -6.58858        -0.006335     -0.000825     -0.006559
      1.54640      1.25012     -6.58774        -0.009714     -0.005393     -0.005961
      4.00411      7.78455     -6.62095         0.010935     -0.003595     -0.006530
     -1.64471      4.51733     -6.62180         0.008609     -0.005583     -0.000671
     -7.29353      1.25012     -6.62265         0.005184     -0.001002     -0.000109
      0.92508      7.41252     -2.20145        -0.000011      0.008809      0.013610
     -4.72374      4.14530     -2.20230        -0.014711      0.008881      0.003572
      0.92508      0.87809     -2.20145         0.003020      0.008766      0.003414
     -2.87357      2.38912     -6.60519         0.003498     -0.008795     -0.013829
     -2.87357      8.92355     -6.60519        -0.007469     -0.008775     -0.004412
      2.77525      5.65634     -6.60434         0.002933     -0.008751     -0.001290
     -2.82441      8.16804     -0.00042        -0.006391     -0.004869      0.003143
      2.82441      4.90082      0.00042        -0.001497      0.000003      0.001670
     -2.82441      1.63361     -0.00042         0.045324      0.028504      0.001199
     -6.62306      1.63361     -4.40417         0.044939     -0.028367      0.001576
      4.67458      8.16804     -4.40247        -0.006331      0.004815      0.003158
     -0.97424      4.90082     -4.40332        -0.001520      0.000031      0.001738
      0.88144      8.20693     -4.39697         0.003557      0.052362      0.022017
     -4.76739      4.93972     -4.39781         0.008746     -0.002717      0.002079
      0.88144      1.67250     -4.39697         0.000472      0.003348      0.004689
      0.96873      8.20693     -0.00593        -0.003419     -0.046401      0.016274
     -4.68009      4.93972     -0.00678         0.001676      0.008966     -0.004105
    -10.32891      1.67250     -0.00763        -0.006628      0.002908     -0.001349
     -2.82992      1.59471     -4.40967        -0.059518     -0.024894      0.047365
     -2.82992      8.12914     -4.40967         0.003367     -0.002120     -0.003560
      2.81890      4.86192     -4.40883        -0.008012     -0.000782     -0.005239
     -2.91722      1.59471     -8.80071        -0.053811      0.019107      0.054155
      8.38043      8.12914     -8.79901         0.010427     -0.004173      0.002392
      2.73160      4.86192     -8.79986        -0.000981     -0.005418      0.000755
 -----------------------------------------------------------------------------------
    total drift:                                0.000274      0.000092     -0.000157
```

## Frequencies at the wave vectors that the supercell holds, in THz

(−0.333, 0.333, 0.000): 3.33 3.65 3.70 3.83 3.90 4.23 4.37 4.43 4.58 4.67 5.22 5.67 5.69 5.77 5.96 6.13 6.18 6.59 6.68 7.05 7.16 7.54 7.60 7.71 7.78 7.83 7.96 8.41 8.43 8.73 8.81 9.27 9.49 9.57 10.14 10.62 10.91 11.34 11.35 11.38 11.78 11.81 11.98 12.09 12.38 12.65 12.82 13.94 14.98 15.46 15.92 15.94 17.01 17.17 17.20 17.42 18.58 18.77 19.63 19.75 19.80 19.86 19.94 19.96 21.25 21.43 21.44 22.00 23.16 23.18 25.21 25.24 25.99 26.32 26.97 26.97 27.14 27.52 29.48 29.56 29.82 29.83 30.34 30.41 31.21 31.73 31.79 31.84 32.17 32.94

Further known sources of error: the phonons' missing dipole–dipole term.
